# Thermodynamic integration for F1-1: Hf8GaMo4

Its self-consistent runs, the preliminary ones and those for corrections included. Energies and band edges depend on the cutoff and k-points, and different programs and functionals share no zero
| Program | Functional | Cutoff (eV) | Cell | Å³/atom | k-points | Energy (eV) | Pressure (GPa) | Largest force (eV/Å) |
| --- | --- | --- | --- | --- | --- | --- | --- | --- |
| VASP | r2scan+rvv10 | 600 | Hf16Mo8Ga2 | 19.594 | 24 | −998.66044 | −0.065 | 0.0693 |
| VASP | r2scan+rvv10 | 600 | Hf16Mo8Ga2 | 20.758 | 20 | −985.50807 | −2.526 | 4.0138 |
| VASP | r2scan+rvv10 | 600 | Hf32Mo16Ga4 | 20.763 | 10 | −1977.43706 | −2.486 | 4.7687 |
| VASP | r2scan+rvv10 | 600 | Hf32Mo16Ga4 | 22.647 | 13 | −1953.25599 | −4.875 | 4.5703 |
| VASP | r2scan+rvv10 | 600 | Hf32Mo16Ga4 | 19.655 | 10 | −1992.42055 | 1.021 | 2.2639 |
| VASP | r2scan+rvv10 | 600 | Hf16Mo8Ga2 | 23.103 | 20 | −968.23013 | −3.305 | 5.5315 |
| VASP | r2scan+rvv10 | 600 | Hf32Mo16Ga4 | 22.189 | 10 | −1946.60062 | −1.741 | 5.9072 |
| VASP | r2scan+rvv10 | 600 | Hf32Mo16Ga4 | 21.050 | 13 | −1977.12940 | −3.916 | 9.3762 |
| VASP | r2scan+rvv10 | 600 | Hf32Mo16Ga4 | 20.324 | 10 | −1985.36239 | −1.705 | 3.7133 |
| VASP | r2scan+rvv10 | 600 | Hf16Mo8Ga2 | 22.505 | 20 | −976.08717 | −5.937 | 4.4173 |
| VASP | r2scan+rvv10 | 600 | Hf32Mo16Ga4 | 20.677 | 10 | −1986.99847 | −4.199 | 3.6438 |
| VASP | r2scan+rvv10 | 600 | Hf32Mo16Ga4 | 20.154 | 13 | −1991.53076 | −2.267 | 2.5249 |
| VASP | r2scan+rvv10 | 600 | Hf32Mo16Ga4 | 19.831 | 10 | −1988.61789 | 0.786 | 5.5434 |
| VASP | r2scan+rvv10 | 600 | Hf16Mo8Ga2 | 24.381 | 20 | −969.15868 | −9.413 | 3.7010 |
